# Thermal expansion and heat capacity: K3Np5Br28, polymorph S101

The nominal charges in K3Np5Br28 are K +1, Np +5 and Br -1.

The potential here is PET-OMat (pet-omat-s v1.0.0), an open one that learned PBE and covers these elements. It has no spin–orbit coupling, and no bar covers that. Np is given a mass of 237.05, and the heat and damage of radioactive decay are left out.

## Polymorph S101

The structure (P1, 36 atoms) was taken from DFT and relaxed again in PET-OMat, since phonons need a structure at rest in the forces that are used. Its volume went from 35.725 to 49.182 Å³ per atom, a change of 37.7%, and the furthest that an atom moved within the cell was 3.432 Å. The conventional cell is then a = 7.696, b = 15.248 and c = 15.628 Å, with α = 89.4°, β = 89.6° and γ = 74.9°.

The force constants come from moving each of the 36 atoms of the primitive cell by ±0.02 Å along three axes, in a supercell of 144 atoms whose shortest repeat is 18.8 Å. On a mesh of 12×6×6 wave vectors, which avoids Γ, the frequencies reach 6.75 THz and average 2.59 THz. As interpolated, the lowest is imaginary, at 0.08i THz, and the 0.68% of the modes that are imaginary or under 0.1 THz are left out of every sum.

The softest interpolated modes were calculated again in supercells that hold their wave vectors, which are given in the conventional cell's reciprocal axes.

| q | Atoms in the supercell | Lowest mode as interpolated (THz) | Calculated directly (THz) |
| --- | --- | --- | --- |
| (0, 1/2, 0) | 72 | 0.09i | 0.08 |

The harmonic modes give the following.

| T (K) | Heat capacity at a fixed cell (J/(K mol of atoms)) | Vibrational entropy (J/(K mol of atoms)) |
| --- | --- | --- |
| 50 | 15.72 | 17.36 |
| 100 | 20.97 | 30.20 |
| 150 | 22.82 | 39.11 |
| 200 | 23.61 | 45.80 |
| 250 | 24.01 | 51.11 |
| 300 | 24.24 | 55.51 |
| 350 | 24.38 | 59.26 |
| 400 | 24.47 | 62.52 |
| 450 | 24.53 | 65.41 |
| 500 | 24.58 | 68.00 |
| 600 | 24.64 | 72.48 |
| 700 | 24.67 | 76.28 |
| 800 | 24.70 | 79.58 |
| 900 | 24.71 | 82.49 |
| 1000 | 24.72 | 85.09 |

As a test, six supercells were drawn from the harmonic phonons' own distribution of displacements, with zero-point motion. This is the rms force that the harmonic constants miss in them, as a share of the whole, at the first of 100, 300 and 600 K where it passes 40%. A large share need not shift an element's mean frequency much.

| T (K) | All atoms of S101 | K | Br | Np |
| --- | --- | --- | --- | --- |
| 100 | 29% | 52% | 34% | 20% |
| 300 | 60% | 87% | 62% | 40% |

Polymorph S101's thermal expansion couldn't be calculated. In PET-OMat its stiffness matrix has an eigenvalue of 0.1 GPa, so it doesn't resist every strain and has no expansion to first order. For these phonons DFT's structure of S101 was relaxed afresh in PET-OMat, which changed it by 37.7% in volume and up to 3.43 Å in an atom's place. The phonons are those of the result, which can differ from the search's structure too. With the force constants interpolated between the supercell's own wave vectors, S101 has imaginary modes down to 0.09i THz, which are left out of any sum that meets them. At q = (0, 1/2, 0) in the conventional cell's reciprocal axes, interpolation gives 0.09i THz, and a supercell that holds that wave vector gives 0.08 THz. So that mode is an artefact of the interpolation. The potential has no spins, so magnetic order, its heat capacity and its coupling to the lattice are left out. In S101 60% of the rms force at 300 K isn't harmonic, so its values at that temperature and above are rough. For K in S101 52% of the rms force isn't harmonic at 100 K, so that element's motion is rough from there. No separate long-range electric term is added to the phonons, so the splitting of longitudinal from transverse optical modes is missing at Γ and rough near it. Values above room temperature assume that the phase survives.
